# Excerpts of the DFT runs: LiCrGaCuCl6

Calculated with VASP (r²SCAN+rVV10).

The nominal charges in LiCrGaCuCl6 are Li +1, Cr +3, Ga +1, Cu +1 and Cl -1.

VASP, the last line of OSZICAR for every state that had DFT:
polymorph F1, state F1-1, 20 atoms: 1 F= -.17965259E+03 E0= -.17965259E+03  d E =-.389081E-15  mag=     7.9990
    E0 / atoms = -179.65259 / 20 = -8.98263 eV
polymorph S7, state S2, 20 atoms: 1 F= -.17963050E+03 E0= -.17963050E+03  d E =-.158520E-18  mag=     7.9999
    E0 / atoms = -179.63050 / 20 = -8.98153 eV
polymorph S5, state S5, 20 atoms: 1 F= -.17962326E+03 E0= -.17962326E+03  d E =-.970906E-16  mag=     7.9995
    E0 / atoms = -179.62326 / 20 = -8.98116 eV
polymorph S11, state S11, 20 atoms: 1 F= -.17961824E+03 E0= -.17961824E+03  d E =-.214629E-45  mag=     8.0002
    E0 / atoms = -179.61824 / 20 = -8.98091 eV
polymorph S4, state S4, 20 atoms: 1 F= -.17961769E+03 E0= -.17961769E+03  d E =-.142244E-31  mag=     8.0000
    E0 / atoms = -179.61769 / 20 = -8.98088 eV
polymorph S12, state S12, 20 atoms: 1 F= -.17961569E+03 E0= -.17961569E+03  d E =-.160039E-51  mag=     8.0001
    E0 / atoms = -179.61569 / 20 = -8.98078 eV
polymorph S12, state S107, 20 atoms: 1 F= -.17961531E+03 E0= -.17961531E+03  d E =-.741826E-37  mag=     7.9999
    E0 / atoms = -179.61531 / 20 = -8.98077 eV
polymorph S7, state S7, 20 atoms: 1 F= -.17961452E+03 E0= -.17961452E+03  d E =-.512915E-17  mag=     8.0000
    E0 / atoms = -179.61452 / 20 = -8.98073 eV
polymorph S5, state S10, 20 atoms: 1 F= -.17961329E+03 E0= -.17961329E+03  d E =-.422169E-23  mag=     8.0001
    E0 / atoms = -179.61329 / 20 = -8.98066 eV
polymorph S6, state S6, 20 atoms: 1 F= -.17960874E+03 E0= -.17960874E+03  d E =-.874385E-32  mag=     8.0000
    E0 / atoms = -179.60874 / 20 = -8.98044 eV
polymorph S13, state S13, 20 atoms: 1 F= -.17959070E+03 E0= -.17959070E+03  d E =-.346794E-26  mag=     7.9995
    E0 / atoms = -179.59070 / 20 = -8.97954 eV
polymorph S21, state S21, 40 atoms: 1 F= -.35917522E+03 E0= -.35917522E+03  d E =-.193478E-55  mag=    15.9994
    E0 / atoms = -359.17522 / 40 = -8.97938 eV
polymorph F1, state F1-13, 60 atoms: 1 F= -.53868024E+03 E0= -.53868024E+03  d E =-.273663E-15  mag=    24.0000
    E0 / atoms = -538.68024 / 60 = -8.97800 eV
polymorph S11, state S74, 60 atoms: 1 F= -.53867834E+03 E0= -.53867834E+03  d E =-.324650E-16  mag=    23.9998
    E0 / atoms = -538.67834 / 60 = -8.97797 eV
polymorph S13, state S113, 20 atoms: 1 F= -.17953569E+03 E0= -.17953569E+03  d E =-.850431E-40  mag=     8.0000
    E0 / atoms = -179.53569 / 20 = -8.97678 eV
polymorph F1, state F1-65, 60 atoms: 1 F= -.53843112E+03 E0= -.53843112E+03  d E =-.493884E-49  mag=    24.0007
    E0 / atoms = -538.43112 / 60 = -8.97385 eV
polymorph S668, state S668, 20 atoms: 1 F= -.17942603E+03 E0= -.17942603E+03  d E =-.270778E-50  mag=     8.0002
    E0 / atoms = -179.42603 / 20 = -8.97130 eV
polymorph F1, state F1-138, 60 atoms: 1 F= -.53824094E+03 E0= -.53824094E+03  d E =-.486690E-34  mag=    23.9998
    E0 / atoms = -538.24094 / 60 = -8.97068 eV
polymorph S443, state S443, 20 atoms: 1 F= -.17940654E+03 E0= -.17940654E+03  d E =-.253061E-12  mag=     8.0003
    E0 / atoms = -179.40654 / 20 = -8.97033 eV
polymorph S981, state S981, 20 atoms: 1 F= -.17916144E+03 E0= -.17916144E+03  d E =-.572349E-25  mag=     8.0000
    E0 / atoms = -179.16144 / 20 = -8.95807 eV
The same for the competing phases that are in no reaction up to 1200 K:
ClLi (a lone molecule), 2 atoms: 1 F= -.11703143E+02 E0= -.11703143E+02  d E =-.400575E-47
    E0 / atoms = -11.70314 / 2 = -5.85157 eV
Cl2Cr (a lone molecule), 3 atoms: 1 F= -.29425598E+02 E0= -.29425598E+02  d E =-.463084E-24  mag=     4.0000
    E0 / atoms = -29.42560 / 3 = -9.80853 eV
Cl4Cr2 (a lone molecule), 6 atoms: 1 F= -.61033134E+02 E0= -.61033134E+02  d E =-.290614E-33  mag=     8.0000
    E0 / atoms = -61.03313 / 6 = -10.17219 eV

VASP's OSZICAR for state F1-1:
       N       E                     dE             d eps       ncg     rms          rms(c)
DAV:   1     0.257417349810E+04    0.25742E+04   -0.77153E+04 10320   0.180E+03
DAV:   2     0.297135397176E+03   -0.22770E+04   -0.21785E+04 14324   0.755E+02
DAV:   3    -0.181796749157E+03   -0.47893E+03   -0.46028E+03 17544   0.359E+02
DAV:   4    -0.227768080681E+03   -0.45971E+02   -0.44510E+02 18008   0.115E+02
DAV:   5    -0.230549093036E+03   -0.27810E+01   -0.26825E+01 17904   0.319E+01
DAV:   6    -0.230844663455E+03   -0.29557E+00   -0.28803E+00 18352   0.859E+00    0.300E+01
DAV:   7    -0.178480989465E+03    0.52364E+02   -0.81541E+01 16288   0.726E+01    0.201E+01
DAV:   8    -0.179607360968E+03   -0.11264E+01   -0.50583E+00 18472   0.182E+01    0.150E+01
DAV:   9    -0.179672697931E+03   -0.65337E-01   -0.20678E+00 18136   0.164E+01    0.676E+00
DAV:  10    -0.179621845864E+03    0.50852E-01   -0.89855E-01 18488   0.762E+00    0.401E+00
DAV:  11    -0.179669526148E+03   -0.47680E-01   -0.25417E-01 18784   0.429E+00    0.225E+00
DAV:  12    -0.179675224482E+03   -0.56983E-02   -0.74999E-02 15032   0.151E+00    0.206E+00
DAV:  13    -0.179666466608E+03    0.87579E-02   -0.25356E-02 18560   0.136E+00    0.178E+00
DAV:  14    -0.179656181047E+03    0.10286E-01   -0.55496E-02 16624   0.185E+00    0.688E-01
DAV:  15    -0.179656495581E+03   -0.31453E-03   -0.19596E-02 16520   0.879E-01    0.830E-01
DAV:  16    -0.179656055859E+03    0.43972E-03   -0.30320E-03 18448   0.323E-01    0.971E-01
DAV:  17    -0.179655348692E+03    0.70717E-03   -0.78804E-04 17328   0.223E-01    0.912E-01
DAV:  18    -0.179653560205E+03    0.17885E-02   -0.10206E-03 17528   0.487E-01    0.412E-01
DAV:  19    -0.179652653823E+03    0.90638E-03   -0.21796E-03 16608   0.319E-01    0.294E-01
DAV:  20    -0.179652573674E+03    0.80150E-04   -0.18470E-03 17232   0.219E-01    0.209E-01
DAV:  21    -0.179652577382E+03   -0.37080E-05   -0.24556E-04 16936   0.102E-01    0.163E-01
DAV:  22    -0.179652579819E+03   -0.24377E-05   -0.86956E-05 15608   0.911E-02    0.112E-01
DAV:  23    -0.179652585596E+03   -0.57763E-05   -0.54035E-05 14448   0.699E-02
   1 F= -.17965259E+03 E0= -.17965259E+03  d E =-.389081E-15  mag=     7.9990

VASP's OUTCAR for state F1-1, positions and forces, with the atoms in the order Li Li Cl Cl Cl Cl Cl Cl Cl Cl Cl Cl Cl Cl Cr Cr Cu Cu Ga Ga:
 POSITION                                       TOTAL-FORCE (eV/Angst)
 -----------------------------------------------------------------------------------
     -5.11549      4.02406     12.81851        -0.006300      0.001779     -0.002369
     -1.91350      2.12317     12.80453         0.002603     -0.006380      0.002866
      0.92732      3.84998      8.29493        -0.003055      0.004282      0.010707
      4.66046      0.00834      1.20919        -0.001575      0.003384     -0.003353
     -2.94020      4.07898     11.22216        -0.000613     -0.001256      0.000455
      0.89004     -0.00024      8.36648        -0.000862     -0.003887      0.009068
     -1.96535      1.87912      8.36063        -0.001983     -0.004227      0.006720
      0.03262      2.35512     11.27388         0.004266     -0.001809      0.000575
      1.60847      1.83409      1.27992         0.004194      0.000370     -0.002914
      1.93652      1.87943      5.52586         0.002284      0.003297     -0.013067
     -1.33565      3.79638      5.24697         0.003278     -0.007068     -0.004179
     -2.87771      0.33704     11.28038        -0.000452      0.003803      0.002184
     -1.49819      3.63489      1.10355        -0.001271     -0.002261     -0.002668
     -1.18411      0.19147      5.30028        -0.004492      0.008839     -0.008027
     -1.02724      0.23009      9.80047         0.000316      0.003047     -0.006461
     -0.98613      3.90324      9.78953         0.001977      0.000663     -0.006596
      2.07919      1.89807      8.07758         0.004570     -0.002443     -0.004253
      0.83703      3.89564      5.79877        -0.006671     -0.000042      0.014572
      3.94717      1.94607      4.44962         0.003898      0.001970      0.013528
      3.71977      1.87525      2.06185        -0.000111     -0.002062     -0.006786
 -----------------------------------------------------------------------------------
    total drift:                                0.009257     -0.006465      0.009412
